# Excerpts of the magnetic runs: Er3Al4O4F13 (part 3 of 3)

These runs are our DFT code's, and start from VASP's structure. Unless another functional is named they are based on r²SCAN, with a Hubbard U where the polymorph has one.

The nominal charges in Er3Al4O4F13 are Er +3, Al +3, O -2 and F -1.



No Monte Carlo for polymorph S20, as the fit doesn't determine the couplings: the orders' rms energy is under a tenth of a meV
range of the orders' energies, a spin, over k_B (K): 0.752

The lowest order after its own relaxation in r²SCAN+U+D4, polymorph S20. A supercell has its own k-mesh, so this energy doesn't compare with the primitive cell's
state         atoms  volume (Å³ an atom)  space group  E (eV)         gap (eV)  moments (μB)
lowest order  48     12.546               P1           -102615.10204  3.758     Er +2.96,-2.96,-2.95,-2.96,+2.96,+2.95



Our DFT code, the run with spin–orbit coupling, polymorph S20. Fully relativistic potentials give this energy a zero of its own.
  R²SCAN+U gives a shell that isn't half full too little orbital moment, in an f shell by several times, so its orbital and total
  moments here are unreliable
Magnetization: |M| = 0.0000 μB,  M = (-0.0000, +0.0000, +0.0000) μB
E sigma→0 (E₀):  -102477.970255 eV
--- Hubbard shell moments (per corrected site; Tr N in electrons; μ in μ_B) ---
  shell 0 (Er): Tr N=10.9966  μ_S=(+2.9030, -0.0002, +0.0001)  μ_L=(+0.9676, -0.0038, +0.0004)  μ=(+3.8706, -0.0040, +0.0005)
  shell 1 (Er): Tr N=10.9918  μ_S=(-2.9042, +0.0004, -0.0000)  μ_L=(-0.9699, +0.0085, -0.0005)  μ=(-3.8741, +0.0089, -0.0006)
  shell 2 (Er): Tr N=10.9955  μ_S=(-2.9025, +0.0001, -0.0002)  μ_L=(-0.9700, +0.0018, -0.0036)  μ=(-3.8725, +0.0019, -0.0038)
  shell 3 (Er): Tr N=10.9966  μ_S=(-2.9030, +0.0002, -0.0001)  μ_L=(-0.9676, +0.0038, -0.0004)  μ=(-3.8706, +0.0040, -0.0005)
  shell 4 (Er): Tr N=10.9918  μ_S=(+2.9042, -0.0004, +0.0000)  μ_L=(+0.9699, -0.0085, +0.0005)  μ=(+3.8741, -0.0089, +0.0006)
  (the other shells' lines are left out)

Our DFT code, high-frequency dielectric tensor by linear response in HSE06, polymorph S20, and the hybrid's share of exact exchange
  2.337   -0.011   -0.001
 -0.012    2.339    0.016
 -0.001    0.015    2.202
3 / trace = 3 / 6.878 = 0.436

On the structure relaxed in r2SCAN+EpsX+D4, polymorph S20 (48 atoms, P1, 12.27 Å³ an atom). The gaps are between the points of a coarse k-mesh, and so are upper limits
method and order                E (eV)         gap (eV)  net moment (μB)  moments (μB)
r2SCAN+EpsX+D4, lowest order    -102552.91098  9.873     0.0              Er +2.98,-2.98,-2.97,-2.98,+2.98,+2.97
r2SCAN+EpsX+D4, parallel spins  -102552.91097  9.854     12.0             Er +2.98,+2.98,+2.97,+2.98,-2.98,+2.97
HSE06+D4, lowest order          -102466.22674  5.59      0.0              Er +2.96,-2.96,-2.95,-2.96,+2.96,+2.95
runs in which some moments turned over or changed size, to under a third, and which so ended in another state than they started in: that relaxation; the first row; the second row; the third row
the first row thereby came back to the order in which that relaxation began

The lowest order's own cell after that relaxation, and its moments over 0.3 μB, polymorph S20. Some moments turned over or were lost in that relaxation, so this is no longer the lowest order
a =   0.5308   4.9992   0.0803  (Å; length 5.028)
b =  -9.8966  -0.0644  -0.2957  (Å; length 9.901)
c =  -3.5532   0.6198  11.8148  (Å; length 12.353)
element  fractional position   moment (μB)
Er       0.5260 0.1350 0.0412  +2.98
Er       0.1877 0.1693 0.4549  -2.98
Er       0.5762 0.9597 0.8117  -2.97
Er       0.5260 0.6351 0.0413  -2.98
Er       0.1877 0.6692 0.4548  -0.99
Er       0.5762 0.4597 0.8117  +2.97

Starting structure, polymorph S3, as r²SCAN+rVV10 relaxed it
atoms  volume (Å³ an atom)
24     11.001

Our DFT code, linear response in r²SCAN+U, polymorph S3, in a first state, with U in = Er 4.0 eV, cell repeated 2×1×1
Crystal: 48 atoms, lattice volume = 528.063 Å³
Er (atom 21 and its equivalents): n₀ = 10.9933, χ₀ = -0.0094 eV⁻¹, χ = -0.0093 eV⁻¹, U = 2.100 eV
Er (atom 22 and its equivalents): n₀ = 10.9917, χ₀ = -0.0100 eV⁻¹, χ = -0.0098 eV⁻¹, U = 1.815 eV
Er (atom 23 and its equivalents): n₀ = 10.9907, χ₀ = -0.0091 eV⁻¹, χ = -0.0089 eV⁻¹, U = 2.786 eV

Mean energy of the shell's filled levels (eV), polymorph S3, and the U at which r²SCAN+U meets HSE06: U in + (HSE06 − at U in) / (at U in + 1 − at U in)
element  measured from                      HSE06  at U in  at U in + 1  U (eV)
Er       the mean of the filled F p levels  0.304  -0.312   -0.857       2.87

Our DFT code, linear response in r²SCAN+U, polymorph S3, in the lowest state of the search below, with U in = Er 2.87 eV, cell repeated 2×1×1
Crystal: 48 atoms, lattice volume = 528.063 Å³
Er (atom 21 and its equivalents): n₀ = 10.9966, χ₀ = -0.0112 eV⁻¹, χ = -0.0111 eV⁻¹, U = 1.177 eV
Er (atom 22 and its equivalents): n₀ = 10.9954, χ₀ = -0.0121 eV⁻¹, χ = -0.0119 eV⁻¹, U = 0.974 eV
Er (atom 23 and its equivalents): n₀ = 10.9938, χ₀ = -0.0108 eV⁻¹, χ = -0.0106 eV⁻¹, U = 1.577 eV

Mean energy of the shell's filled levels (eV), polymorph S3, and the U at which r²SCAN+U meets HSE06: U in + (HSE06 − at U in) / (at U in + 1 − at U in)
element  measured from                      HSE06  at U in  at U in + 1  U (eV)
Er       the mean of the filled F p levels  0.304  0.313    -0.241       2.89

U by element, polymorph S3. The U used comes from the state before the last search, as the mean over that element's sites, and the last column is how far it moves when recalculated in that search's lowest state
element  U used (eV)  from              change (eV)
Er       2.87         matched to HSE06  0.02

Occupation-matrix control in r²SCAN+U, polymorph S3, Er with 11 electrons: 63 of 63 starts converged, and the lowest 62 end within 1 meV an ion of each other.
  
above lowest (eV an ion)  gap (eV)  moments (μB)
0.0000                    3.67      Er |m| 2.95 to 2.96

The routes to the ground state at that U, polymorph S3. Each is named for its start, which the run is free to leave. The fillings tried have the nominal charge's count of electrons, or one within an electron of it. Where none of them beat the state that the search began with, an element's lowest filling is that state's
route                          E (eV)         gap (eV)  moments (μB)
lowest of all                  -51306.46355   3.669     Er +2.96,+2.95,+2.96
each element's lowest filling  -51306.46355   3.671     Er +2.96,+2.95,+2.96
Our code's search              -51306.46355   3.668     Er +2.96,+2.95,+2.96
U-ramping                      not converged            none

The state that goes on, after relaxation of the cell and atoms in r²SCAN+U+D4, polymorph S3
state      atoms  volume (Å³ an atom)  space group  E (eV)        gap (eV)  moments (μB)
filling 1  24     11.188               P1           -51308.00919  3.474     Er +2.97,+2.96,+2.97

The primitive cell to which the supercells and wavevectors below refer, and its spins, polymorph S3
a =   4.7297  -0.0029  -0.0071  (Å; length 4.730)
b =   0.2466   7.2685  -0.0089  (Å; length 7.273)
c =   2.1617   1.0854   7.8059  (Å; length 8.172)
element  fractional position   moment (μB)
Er       0.2499 0.3733 0.5563  +2.96
Er       0.6954 0.8189 0.1631  +2.96
Er       0.3371 0.8644 0.6258  +2.97

Collinear spin orders in r²SCAN+U, polymorph S3, with the occupation matrices held (which in tests changed such energies by up to about a third): the lowest 14 of 38, each against parallel spins in its own supercell (rows of the matrix on the primitive cell)
supercell    spins         above parallel (meV a primitive cell)  gap (eV)
101/011/002  uddduu        -0.009                                 3.48
100/020/001  uddduu        -0.008                                 3.47
100/010/001  udd           -0.001                                 3.48
100/010/002  ududud        -0.001                                 3.48
101/010/002  uuuddd        0.000                                  3.48
101/010/002  uddduu        0.003                                  3.48
110/020/001  uddduu        0.004                                  3.48
100/020/001  uuuddd        0.005                                  3.47
103/012/004  ududuudududd  0.006                                  3.48
200/010/001  ududud        0.009                                  3.48
101/010/004  ududuuudddud  0.009                                  3.48
100/011/002  ududud        0.010                                  3.48
100/011/002  uddduu        0.010                                  3.48
101/011/002  uuuddd        0.011                                  3.48

The order that is called the lowest from here on, polymorph S3
uuu in 100/010/001
It lies 0.009 meV a primitive cell above uddduu in 101/011/002, and is taken because a near-tie goes to the earlier supercell in a fixed list, and to parallel spins.

Heisenberg fit, E = −Σ J s·s′ over pairs of unit spins within 7.0 Å, polymorph S3: 38 orders, rms energy 0.022 meV, rms miss of an order that is left out 0.001 meV
pair   distance (Å)  pairs a cell  J (meV)  error (meV)
Er–Er  3.69–3.69     1             0.004    0.000
Er–Er  3.75–3.75     1             0.003    0.000
Er–Er  3.77–3.77     1             0.009    0.000
Er–Er  4.39–4.39     1             -0.007   0.000
Er–Er  4.61–4.61     1             0.007    0.000
Er–Er  4.73–4.73     3             0.000    0.000
Er–Er  5.07–5.07     1             0.002    0.000
Er–Er  5.35–5.35     1             -0.000   0.000
Er–Er  5.47–5.48     2             -0.000   0.000
Er–Er  5.53–5.53     1             0.000    0.000
Er–Er  5.64–5.64     1             0.000    0.000
Er–Er  6.00–6.00     1             -0.000   0.000
Er–Er  6.25–6.25     1             -0.000   0.000
Er–Er  6.34–6.34     1             -0.000   0.000
Er–Er  6.50–6.50     1             -0.001   0.000
Er–Er  6.55–6.57     2             0.000    0.000
Er–Er  6.68–6.68     1             -0.000   0.000

Our DFT code, HSE06, polymorph S3, the lowest order, run in supercell 100/010/001
Crystal: 24 atoms, lattice volume = 268.508 Å³
Magnetization: 9.0000 μB (101.0000 up, 92.0000 down)
Absolute magnetization: 9.0436 μB (∫|ρ↑−ρ↓|, with the PAW one-centre terms)
E sigma→0 (E₀):  -51230.048028 eV

Our DFT code, HSE06, polymorph S3, a rival (udd in 100/010/001), run in supercell 100/010/001
Crystal: 24 atoms, lattice volume = 268.508 Å³
Magnetization: -3.0000 μB (95.0000 up, 98.0000 down)
Absolute magnetization: 9.0426 μB (∫|ρ↑−ρ↓|, with the PAW one-centre terms)
E sigma→0 (E₀):  -51230.048022 eV

That rival above the lowest order, polymorph S3. It is the closest among the orders that fit one supercell with the lowest, kept their moments before the hybrid and differ from it in the fitted pairs' alignments. The hybrid's difference is rounded to a hundredth of a meV
functional  meV a primitive cell
r²SCAN+U    -0.001
HSE06       0.010
other orders that lie below that rival in r²SCAN+U and weren't run in HSE06: 2, the nearest within 0.008 meV of the lowest

No Monte Carlo for polymorph S3, as the fit doesn't determine the couplings: the orders' rms energy is under a tenth of a meV
range of the orders' energies, a spin, over k_B (K): 0.231

The lowest order after its own relaxation in r²SCAN+U+D4, polymorph S3
state         atoms  volume (Å³ an atom)  space group  E (eV)        gap (eV)  moments (μB)
lowest order  24     11.188               P1           -51308.00919  3.474     Er +2.97,+2.96,+2.97



Our DFT code, the run with spin–orbit coupling, polymorph S3. Fully relativistic potentials give this energy a zero of its own.
  R²SCAN+U gives a shell that isn't half full too little orbital moment, in an f shell by several times, so its orbital and total
  moments here are unreliable
Magnetization: |M| = 8.8536 μB,  M = (+8.8536, +0.0001, -0.0000) μB
E sigma→0 (E₀):  -51239.299818 eV
--- Hubbard shell moments (per corrected site; Tr N in electrons; μ in μ_B) ---
  shell 0 (Er): Tr N=10.9961  μ_S=(+2.9025, -0.0000, -0.0001)  μ_L=(+0.9659, +0.0008, -0.0012)  μ=(+3.8684, +0.0007, -0.0012)
  shell 1 (Er): Tr N=10.9952  μ_S=(+2.9027, -0.0000, +0.0001)  μ_L=(+0.9704, -0.0018, +0.0019)  μ=(+3.8731, -0.0019, +0.0020)
  shell 2 (Er): Tr N=10.9937  μ_S=(+2.9035, -0.0000, -0.0000)  μ_L=(+0.9678, -0.0003, -0.0011)  μ=(+3.8712, -0.0003, -0.0011)

Our DFT code, high-frequency dielectric tensor by linear response in HSE06, polymorph S3, and the hybrid's share of exact exchange
  2.410    0.018    0.013
  0.017    2.538    0.014
  0.012    0.013    2.476
3 / trace = 3 / 7.424 = 0.404

On the structure relaxed in r2SCAN+EpsX+D4, polymorph S3 (24 atoms, P1, 10.92 Å³ an atom). The gaps are between the points of a coarse k-mesh, and so are upper limits
method and order              E (eV)        gap (eV)  net moment (μB)  moments (μB)
r2SCAN+EpsX+D4, lowest order  -51279.23812  10.048    9.0              Er +2.98,+2.97,+2.98
HSE06+D4, lowest order        -51233.26941  5.36      9.0              Er +2.96,+2.96,+2.97

The lowest order's own cell after that relaxation, and its moments over 0.3 μB, polymorph S3
a =   4.6770  -0.0101  -0.0044  (Å; length 4.677)
b =   0.2327   7.2234  -0.0048  (Å; length 7.227)
c =   2.1404   1.0796   7.7544  (Å; length 8.116)
element  fractional position   moment (μB)
Er       0.2494 0.3731 0.5571  +2.98
Er       0.6932 0.8185 0.1625  +2.97
Er       0.3383 0.8653 0.6259  +2.98

Starting structure, polymorph S48, as r²SCAN+rVV10 relaxed it
atoms  volume (Å³ an atom)
48     12.726

Our DFT code, linear response in r²SCAN+U, polymorph S48, in a first state, with U in = Er 4.0 eV, cell repeated 1×1×1
Crystal: 48 atoms, lattice volume = 610.865 Å³
Er (atom 42 and its equivalents): n₀ = 10.9892, χ₀ = -0.0092 eV⁻¹, χ = -0.0089 eV⁻¹, U = 2.565 eV
Er (atom 43 and its equivalents): n₀ = 10.9889, χ₀ = -0.0086 eV⁻¹, χ = -0.0084 eV⁻¹, U = 3.037 eV
Er (atom 44 and its equivalents): n₀ = 10.9889, χ₀ = -0.0088 eV⁻¹, χ = -0.0086 eV⁻¹, U = 2.949 eV
Er (atom 45 and its equivalents): n₀ = 10.9991, χ₀ = -0.0115 eV⁻¹, χ = -0.0114 eV⁻¹, U = 0.727 eV
Er (atom 46 and its equivalents): n₀ = 10.9901, χ₀ = -0.0093 eV⁻¹, χ = -0.0091 eV⁻¹, U = 2.231 eV
Er (atom 47 and its equivalents): n₀ = 10.9976, χ₀ = -0.0108 eV⁻¹, χ = -0.0107 eV⁻¹, U = 1.040 eV

Mean energy of the shell's filled levels (eV), polymorph S48, and the U at which r²SCAN+U meets HSE06: U in + (HSE06 − at U in) / (at U in + 1 − at U in)
element  measured from                      HSE06  at U in  at U in + 1  U (eV)
Er       the mean of the filled F p levels  0.696  0.079    -0.465       2.87

Our DFT code, linear response in r²SCAN+U, polymorph S48, in the lowest state of the search below, with U in = Er 2.87 eV, cell repeated 1×1×1
Crystal: 48 atoms, lattice volume = 610.865 Å³
Er (atom 42 and its equivalents): n₀ = 10.9922, χ₀ = -0.0108 eV⁻¹, χ = -0.0107 eV⁻¹, U = 1.462 eV
Er (atom 43 and its equivalents): n₀ = 10.9916, χ₀ = -0.0101 eV⁻¹, χ = -0.0099 eV⁻¹, U = 1.773 eV
Er (atom 44 and its equivalents): n₀ = 10.9917, χ₀ = -0.0103 eV⁻¹, χ = -0.0102 eV⁻¹, U = 1.745 eV
Er (atom 45 and its equivalents): n₀ = 11.0035, χ₀ = -0.0139 eV⁻¹, χ = -0.0138 eV⁻¹, U = 0.437 eV
Er (atom 46 and its equivalents): n₀ = 10.9933, χ₀ = -0.0110 eV⁻¹, χ = -0.0108 eV⁻¹, U = 1.188 eV
Er (atom 47 and its equivalents): n₀ = 11.0018, χ₀ = -0.0130 eV⁻¹, χ = -0.0129 eV⁻¹, U = 0.535 eV

Mean energy of the shell's filled levels (eV), polymorph S48, and the U at which r²SCAN+U meets HSE06: U in + (HSE06 − at U in) / (at U in + 1 − at U in)
element  measured from                      HSE06  at U in  at U in + 1  U (eV)
Er       the mean of the filled F p levels  0.696  0.701    0.149        2.88

U by element, polymorph S48. The U used comes from the state before the last search, as the mean over that element's sites, and the last column is how far it moves when recalculated in that search's lowest state
element  U used (eV)  from              change (eV)
Er       2.87         matched to HSE06  0.01

Occupation-matrix control in r²SCAN+U, polymorph S48, Er with 11 electrons: 63 of 63 starts converged, and the lowest 56 end within 1 meV an ion of each other.
  
above lowest (eV an ion)  gap (eV)  moments (μB)
0.0000                    4.42      Er |m| 2.95 to 2.96

The routes to the ground state at that U, polymorph S48. Each is named for its start, which the run is free to leave. The fillings tried have the nominal charge's count of electrons, or one within an electron of it. Where none of them beat the state that the search began with, an element's lowest filling is that state's
route                          E (eV)         gap (eV)  moments (μB)
lowest of all                  -102611.99344  4.425     Er +2.96,+2.96,+2.96,+2.95,-2.96,-2.96
each element's lowest filling  -102611.99325  4.423     Er +2.96,+2.96,+2.96,+2.95,+2.96,+2.96
Our code's search              -102611.99344  4.425     Er +2.96,+2.96,+2.96,+2.95,-2.96,-2.96
U-ramping                      not converged            none

Unlike fillings after relaxation of the cell and atoms in r²SCAN+U+D4, polymorph S48. The spin orders are calculated on filling 2
state      atoms  volume (Å³ an atom)  space group  E (eV)         gap (eV)  moments (μB)
filling 1  48     12.99                P1           -102614.73959  4.229     Er +2.96,+2.96,+2.96,+2.95,+2.96,+2.96
filling 2  48     12.986               P1           -102614.73997  4.231     Er +2.96,+2.96,+2.96,+2.95,+2.96,+2.96

The primitive cell to which the supercells and wavevectors below refer, and its spins, polymorph S48
a =   7.7127   0.0009   0.0291  (Å; length 7.713)
b =   1.4749   7.9130   0.0160  (Å; length 8.049)
c =   0.3850   0.1960  10.2153  (Å; length 10.224)
element  fractional position   moment (μB)
Er       0.7357 0.2535 0.4587  +2.96
Er       0.5745 0.0692 0.9845  +2.96
Er       0.9384 0.4273 0.9682  +2.96
Er       0.0791 0.5990 0.5015  +2.95
Er       0.2452 0.7543 0.9895  +2.96
Er       0.4357 0.9342 0.4981  +2.96

Collinear spin orders in r²SCAN+U, polymorph S48, with the occupation matrices held (which in tests changed such energies by up to about a third): the lowest 14 of 34, each against parallel spins in its own supercell (rows of the matrix on the primitive cell)
supercell    spins         above parallel (meV a primitive cell)  gap (eV)
100/010/001  uduuud        -0.277                                 4.25
100/010/001  ududuu        -0.258                                 4.25
100/010/001  uddudd        -0.250                                 4.25
100/010/001  uduudd        -0.247                                 4.25
101/011/002  uudddudduuud  -0.244                                 4.24
100/020/001  ududuudududd  -0.242                                 4.25
101/010/002  uduudddudduu  -0.242                                 4.24
100/011/002  ududuudududd  -0.242                                 4.25
100/011/002  uudddudduuud  -0.238                                 4.25
100/010/001  uuuduu        -0.222                                 4.25
100/010/001  uuuudd        -0.222                                 4.25
100/010/001  uddddu        -0.220                                 4.25
100/010/001  uudduu        -0.219                                 4.25
101/011/002  uduuuddudddu  -0.218                                 4.24

The order that is called the lowest from here on, polymorph S48
uduuud in 100/010/001





No Monte Carlo for polymorph S48, as the fit doesn't determine the couplings: it misses an order that is left out by over two fifths of the rms energy
range of the orders' energies, a spin, over k_B (K): 0.704

The lowest order after its own relaxation in r²SCAN+U+D4, polymorph S48
state         atoms  volume (Å³ an atom)  space group  E (eV)         gap (eV)  moments (μB)
lowest order  48     12.986               P1           -102614.74024  4.235     Er +2.96,-2.96,+2.96,+2.95,+2.96,-2.96



Our DFT code, the run with spin–orbit coupling, polymorph S48. Fully relativistic potentials give this energy a zero of its own.
  R²SCAN+U gives a shell that isn't half full too little orbital moment, in an f shell by several times, so its orbital and total
  moments here are unreliable
Magnetization: |M| = 0.0009 μB,  M = (-0.0001, +0.0004, +0.0008) μB
E sigma→0 (E₀):  -102477.683687 eV
--- Hubbard shell moments (per corrected site; Tr N in electrons; μ in μ_B) ---
  shell 0 (Er): Tr N=10.9921  μ_S=(+2.9042, +0.0001, -0.0001)  μ_L=(+0.9698, +0.0020, -0.0024)  μ=(+3.8739, +0.0022, -0.0025)
  shell 1 (Er): Tr N=10.9915  μ_S=(-2.9053, +0.0000, -0.0001)  μ_L=(-0.9747, +0.0004, -0.0010)  μ=(-3.8800, +0.0004, -0.0010)
  shell 2 (Er): Tr N=10.9913  μ_S=(-2.9044, +0.0001, -0.0000)  μ_L=(-0.9718, +0.0039, -0.0010)  μ=(-3.8762, +0.0040, -0.0011)
  shell 3 (Er): Tr N=11.0035  μ_S=(+2.8968, +0.0002, +0.0003)  μ_L=(+0.9683, +0.0058, +0.0074)  μ=(+3.8652, +0.0060, +0.0078)
  shell 4 (Er): Tr N=10.9934  μ_S=(+2.9038, -0.0001, +0.0001)  μ_L=(+0.9720, -0.0019, +0.0030)  μ=(+3.8757, -0.0021, +0.0031)
  (the other shells' lines are left out)

Our DFT code, high-frequency dielectric tensor by linear response in HSE06, polymorph S48, and the hybrid's share of exact exchange
  2.273    0.018    0.006
  0.018    2.264    0.005
  0.005    0.005    2.232
3 / trace = 3 / 6.769 = 0.443

On the last structure of an unfinished relaxation in r2SCAN+EpsX+D4, polymorph S48 (48 atoms, P1, 12.986 Å³ an atom). The gaps are between the points of a coarse k-mesh, and so are upper limits
method and order                E (eV)         gap (eV)  net moment (μB)  moments (μB)
r2SCAN+EpsX+D4, lowest order    -102547.36682  9.936     2.0              Er +2.98,-2.98,+0.99,+2.98,+0.99,-2.98
r2SCAN+EpsX+D4, parallel spins  -102551.37005  9.907     18.0             Er +2.98,+2.98,+2.98,+2.98,+2.98,+2.98
HSE06+D4, lowest order          -102466.19053  6.063     6.0              Er +2.96,-2.96,+2.96,+2.95,+2.97,-2.96
runs in which some moments turned over or changed size, to under a third, and which so ended in another state than they started in: the first row
the first row thereby came back to the order in which that relaxation began
that relaxation stopped before moving the cell or any atom, so this isn't the hybrid's own structure
runs in which an ion fell to a lower spin than it had in that relaxation, so that their energies don't compare spin orders: the first row

The lowest order's own cell after that relaxation, and its moments over 0.3 μB, polymorph S48
a =   7.7127   0.0009   0.0291  (Å; length 7.713)
b =   1.4749   7.9130   0.0160  (Å; length 8.049)
c =   0.3850   0.1960  10.2153  (Å; length 10.224)
element  fractional position   moment (μB)
Er       0.7357 0.2535 0.4587  +2.98
Er       0.5745 0.0692 0.9845  -2.98
Er       0.9384 0.4273 0.9682  +2.98
Er       0.0791 0.5990 0.5015  +2.98
Er       0.2452 0.7543 0.9895  +2.98
Er       0.4357 0.9342 0.4981  -2.98

Starting structure, polymorph S80, as r²SCAN+rVV10 relaxed it
atoms  volume (Å³ an atom)
48     12.556

Our DFT code, linear response in r²SCAN+U, polymorph S80, in a first state, with U in = Er 4.0 eV, cell repeated 1×1×1
Crystal: 48 atoms, lattice volume = 602.704 Å³
Er (atom 42 and its equivalents): n₀ = 10.9920, χ₀ = -0.0099 eV⁻¹, χ = -0.0097 eV⁻¹, U = 1.671 eV
Er (atom 43 and its equivalents): n₀ = 10.9928, χ₀ = -0.0096 eV⁻¹, χ = -0.0094 eV⁻¹, U = 1.979 eV
Er (atom 44 and its equivalents): n₀ = 10.9925, χ₀ = -0.0094 eV⁻¹, χ = -0.0092 eV⁻¹, U = 2.044 eV
Er (atom 45 and its equivalents): n₀ = 10.9945, χ₀ = -0.0106 eV⁻¹, χ = -0.0105 eV⁻¹, U = 1.192 eV
Er (atom 46 and its equivalents): n₀ = 10.9900, χ₀ = -0.0092 eV⁻¹, χ = -0.0089 eV⁻¹, U = 2.561 eV
Er (atom 47 and its equivalents): n₀ = 10.9887, χ₀ = -0.0086 eV⁻¹, χ = -0.0083 eV⁻¹, U = 3.228 eV

Mean energy of the shell's filled levels (eV), polymorph S80, and the U at which r²SCAN+U meets HSE06: U in + (HSE06 − at U in) / (at U in + 1 − at U in)
element  measured from                      HSE06  at U in  at U in + 1  U (eV)
Er       the mean of the filled F p levels  0.656  0.04     -0.505       2.87

Our DFT code, linear response in r²SCAN+U, polymorph S80, in the lowest state of the search below, with U in = Er 2.87 eV, cell repeated 1×1×1
Crystal: 48 atoms, lattice volume = 602.704 Å³
Er (atom 42 and its equivalents): n₀ = 10.9957, χ₀ = -0.0120 eV⁻¹, χ = -0.0119 eV⁻¹, U = 0.790 eV
Er (atom 43 and its equivalents): n₀ = 10.9962, χ₀ = -0.0114 eV⁻¹, χ = -0.0112 eV⁻¹, U = 1.110 eV
Er (atom 44 and its equivalents): n₀ = 10.9957, χ₀ = -0.0110 eV⁻¹, χ = -0.0109 eV⁻¹, U = 1.163 eV
Er (atom 45 and its equivalents): n₀ = 10.9985, χ₀ = -0.0129 eV⁻¹, χ = -0.0128 eV⁻¹, U = 0.591 eV
Er (atom 46 and its equivalents): n₀ = 10.9929, χ₀ = -0.0107 eV⁻¹, χ = -0.0105 eV⁻¹, U = 1.458 eV
Er (atom 47 and its equivalents): n₀ = 10.9913, χ₀ = -0.0100 eV⁻¹, χ = -0.0098 eV⁻¹, U = 1.888 eV

Mean energy of the shell's filled levels (eV), polymorph S80, and the U at which r²SCAN+U meets HSE06: U in + (HSE06 − at U in) / (at U in + 1 − at U in)
element  measured from                      HSE06  at U in  at U in + 1  U (eV)
Er       the mean of the filled F p levels  0.656  0.659    0.111        2.88

U by element, polymorph S80. The U used comes from the state before the last search, as the mean over that element's sites, and the last column is how far it moves when recalculated in that search's lowest state
element  U used (eV)  from              change (eV)
Er       2.87         matched to HSE06  0.01

Occupation-matrix control in r²SCAN+U, polymorph S80, Er with 11 electrons: 63 of 63 starts converged, and the lowest 57 end within 1 meV an ion of each other.
  
above lowest (eV an ion)  gap (eV)  moments (μB)
0.0000                    4.20      Er |m| 2.95 to 2.96

The routes to the ground state at that U, polymorph S80. Each is named for its start, which the run is free to leave. The fillings tried have the nominal charge's count of electrons, or one within an electron of it. Where none of them beat the state that the search began with, an element's lowest filling is that state's
route                          E (eV)         gap (eV)  moments (μB)
lowest of all                  -102611.83061  4.204     Er +2.96,+2.96,+2.96,-2.96,+2.95,+2.96
each element's lowest filling  -102611.8306   4.205     Er +2.96,+2.96,+2.96,+2.96,+2.95,+2.96
Our code's search              -102611.8306   4.205     Er +2.96,+2.96,+2.96,-2.96,+2.95,+2.96
U-ramping                      not converged            none

Unlike fillings after relaxation of the cell and atoms in r²SCAN+U+D4, polymorph S80. The spin orders are calculated on filling 1
state      atoms  volume (Å³ an atom)  space group  E (eV)         gap (eV)  moments (μB)
filling 1  48     12.821               P1           -102614.60044  3.984     Er +2.96,+2.97,+2.96,+2.96,+2.96,+2.96
filling 2  48     12.812               P1           -102614.59923  3.972     Er +2.96,+2.97,+2.96,+2.96,+2.96,+2.96

The primitive cell to which the supercells and wavevectors below refer, and its spins, polymorph S80
a =   7.8126  -0.0541   0.1011  (Å; length 7.813)
b =   1.6016   7.8302   0.0788  (Å; length 7.993)
c =   0.5298   0.4591  10.0563  (Å; length 10.081)
element  fractional position   moment (μB)
Er       0.3906 0.9111 0.5251  +2.96
Er       0.8787 0.4397 0.0129  +2.97
Er       0.6027 0.1233 0.0431  +2.96
Er       0.0280 0.5498 0.5221  +2.96
Er       0.2738 0.7443 0.0208  +2.96
Er       0.7237 0.2217 0.5360  +2.96

Collinear spin orders in r²SCAN+U, polymorph S80, with the occupation matrices held (which in tests changed such energies by up to about a third): the lowest 14 of 38, each against parallel spins in its own supercell (rows of the matrix on the primitive cell)
supercell    spins         above parallel (meV a primitive cell)  gap (eV)
100/010/001  ududdu        -0.105                                 4.00
100/010/001  uuduuu        -0.104                                 3.99
100/010/001  uduudu        -0.104                                 3.99
100/010/001  uduudd        -0.103                                 4.00
101/011/002  uduuuududddd  -0.101                                 3.99
100/010/001  uudduu        -0.099                                 4.00
100/010/001  uuuuud        -0.001                                 3.99
100/010/002  uuuuuudddddd  -0.001                                 4.00
100/010/002  uuuuuddddddu  -0.000                                 4.00
100/010/001  uddudd        -0.000                                 3.99
100/010/002  udduddduuduu  -0.000                                 4.00
100/010/001  udduud        -0.000                                 4.00
100/010/001  uddudu        0.000                                  3.99
101/011/002  uuuuduudduuu  0.001                                  3.98

The order that is called the lowest from here on, polymorph S80
ududdu in 100/010/001

Heisenberg fit, E = −Σ J s·s′ over pairs of unit spins within 7.0 Å, polymorph S80: 38 orders, rms energy 0.074 meV, rms miss of an order that is left out 0.074 meV
pair   distance (Å)  pairs a cell  J (meV)         error (meV)
Er–Er  3.61–3.61     1             not determined
Er–Er  3.86–3.94     2             not determined
Er–Er  4.29–4.36     2             not determined
Er–Er  4.42–4.42     1             not determined
Er–Er  4.88–4.88     1             not determined
Er–Er  5.07–5.16     3             not determined
Er–Er  5.17–5.26     3             not determined
Er–Er  5.31–5.34     3             not determined
Er–Er  5.44–5.52     7             not determined
Er–Er  5.57–5.62     3             not determined
Er–Er  5.75–5.81     2             not determined
Er–Er  5.90–5.90     1             not determined
Er–Er  6.02–6.02     1             not determined
Er–Er  6.88–6.98     4             not determined




No Monte Carlo for polymorph S80, as the fit doesn't determine the couplings: the orders' rms energy is under a tenth of a meV
range of the orders' energies, a spin, over k_B (K): 0.503

The lowest order after its own relaxation in r²SCAN+U+D4, polymorph S80
state         atoms  volume (Å³ an atom)  space group  E (eV)         gap (eV)  moments (μB)
lowest order  48     12.821               P1           -102614.60055  3.986     Er +2.96,-2.97,+2.96,-2.96,-2.96,+2.96



Our DFT code, the run with spin–orbit coupling, polymorph S80. Fully relativistic potentials give this energy a zero of its own.
  R²SCAN+U gives a shell that isn't half full too little orbital moment, in an f shell by several times, so its orbital and total
  moments here are unreliable
Magnetization: |M| = 0.0007 μB,  M = (-0.0002, -0.0002, -0.0007) μB
E sigma→0 (E₀):  -102477.511573 eV
--- Hubbard shell moments (per corrected site; Tr N in electrons; μ in μ_B) ---
  shell 0 (Er): Tr N=10.9959  μ_S=(+2.9025, +0.0000, -0.0001)  μ_L=(+0.9710, +0.0010, -0.0037)  μ=(+3.8735, +0.0010, -0.0038)
  shell 1 (Er): Tr N=10.9958  μ_S=(-2.9024, -0.0001, +0.0001)  μ_L=(-0.9684, -0.0015, +0.0022)  μ=(-3.8708, -0.0016, +0.0024)
  shell 2 (Er): Tr N=10.9953  μ_S=(+2.9024, +0.0002, -0.0002)  μ_L=(+0.9688, +0.0032, -0.0026)  μ=(+3.8713, +0.0034, -0.0028)
  shell 3 (Er): Tr N=10.9987  μ_S=(-2.9007, -0.0002, +0.0001)  μ_L=(-0.9699, -0.0032, +0.0031)  μ=(-3.8706, -0.0033, +0.0032)
  shell 4 (Er): Tr N=10.9924  μ_S=(-2.9032, -0.0001, -0.0002)  μ_L=(-0.9695, -0.0021, -0.0040)  μ=(-3.8727, -0.0022, -0.0042)
  (the other shells' lines are left out)

Our DFT code, high-frequency dielectric tensor by linear response in HSE06, polymorph S80, and the hybrid's share of exact exchange
  2.287    0.016    0.003
  0.015    2.303    0.015
  0.003    0.015    2.237
3 / trace = 3 / 6.827 = 0.439

On the last structure of an unfinished relaxation in r2SCAN+EpsX+D4, polymorph S80 (48 atoms, P1, 12.634 Å³ an atom). The gaps are between the points of a coarse k-mesh, and so are upper limits
method and order                E (eV)         gap (eV)  net moment (μB)  moments (μB)
r2SCAN+EpsX+D4, lowest order    -102551.92957  9.964     0.0              Er +2.98,-2.98,+2.98,-2.98,-2.98,+2.98
r2SCAN+EpsX+D4, parallel spins  -102551.92957  9.94      18.0             Er +2.98,+2.98,+2.98,+2.98,+2.98,+2.98
HSE06+D4, lowest order          -102465.9254   5.894     0.0              Er +2.96,-2.96,+2.96,-2.96,-2.96,+2.96
that relaxation stopped short, so this isn't the hybrid's own structure

The lowest order's own cell after that relaxation, and its moments over 0.3 μB, polymorph S80
a =   7.7696  -0.0550   0.1031  (Å; length 7.770)
b =   1.5917   7.7925   0.0785  (Å; length 7.954)
c =   0.5299   0.4563  10.0120  (Å; length 10.036)
element  fractional position   moment (μB)
Er       0.3898 0.9106 0.5256  +2.98
Er       0.8792 0.4403 0.0132  -2.98
Er       0.6023 0.1232 0.0434  +2.98
Er       0.0283 0.5500 0.5222  -2.98
Er       0.2740 0.7445 0.0208  -2.98
Er       0.7235 0.2217 0.5359  +2.98
